# Optical properties: Ca3Sc2P4O16, polymorph S9

The nominal charges in Ca3Sc2P4O16 are Ca +2, Sc +3, P +5 and O -2.

Optical properties of Ca3Sc2P4O16 in polymorph S9
Structure: S9 (P1), 50 atoms
Method: independent electrons in r²SCAN+rVV10, shifted by 1.47 eV to HSE06's gap
Left out: excitons, local fields (not in the ±; a field response has them), transitions that need a phonon, spin–orbit coupling in the spectrum, bands over 24 eV up
Not converged: absorption just above the edge, and so its onset


VASP, diagonal of the static dielectric tensor before the shift (principal values and birefringence use the whole tensor)
     E(ev)        X           Y           Z
    0.000000    2.859621    2.839498    2.846955

VASP, HSE06's levels at the band edges (eV)
 k-point     2 :       0.5000    0.0000    0.0000
  band No.  band energies     occupation
    167       1.9579      2.00000
    168       2.1351      2.00000
    169       8.8945      0.00000
    170       8.9074      0.00000
 k-point     5 :       0.5000    0.5000    0.5000
  band No.  band energies     occupation
    167       2.0084      2.00000
    168       2.1134      2.00000
    169       8.7821      0.00000
    170       8.8525      0.00000

Direct transitions in r²SCAN+rVV10, with oscillator strengths f along x, y, z
lowest: 5.193 eV at (0.5, 0.5, 0.5), (O p 98%) → (Sc d 83%), f = 0.0002, 0.0022, 0.0001
lowest with f ≥ 0.05: 5.434 eV at (0.5, 0, 0), (O p 98%) → (Sc d 90%), f = 0.0085, 0.0515, 0.0021

First and highest prominent peaks of the mean ε₂ below 17 eV
7.82 eV: 1.50, O p → Sc d 82%
11.28 eV: 3.05, O p → Ca d 53% and O p → Sc d 22%

Colour of daylight after 10 µm (CIELAB)
after the shift: L* 100, a* 0, b* 0
with no shift: L* 100, a* 0, b* 0

Values (± is the change between k-meshes, and at least the last digit)
Gap in r²SCAN+rVV10 (eV): 5.17
Gap in HSE06 (eV): 6.65 ± 0.10
Least direct gap after the shift (eV): 6.67 ± 0.10
Mean electronic permittivity after the shift: 2.64 ± 0.01
Most that the missing bands could add to it, by the sum rule: 0.55
Mean permittivity with no shift: 2.85
Mean index at 589 nm: 1.639 ± 0.004
Birefringence at 589 nm without local fields: 0.013 ± 0.001
Abbe number: 59 ± 1
Energy at which absorption first reaches 1 per µm (eV): 6.76 ± 0.10
Absorption 0.5 eV above the least direct gap (1/µm): 18.6 ± 0.3
Exciton's radius in the hydrogen model (Å): 0.5 (under the model's least radius, 8; binding: no value)



Wall time and hardware
Rough PBE steps, only to start the orbitals (for the spectrum), in VASP at 600 eV, 50 atoms of S9 (P1), 5 k-points, 216 bands: 228 s on 16 CPU cores (AMD EPYC)
r²SCAN+rVV10, self-consistent (for the spectrum), in VASP at 600 eV, 50 atoms of S9 (P1), 5 k-points, 216 bands: 257 s on 16 CPU cores (AMD EPYC)
r²SCAN+rVV10, dielectric function at the held density (for the spectrum), in VASP at 600 eV, 50 atoms of S9 (P1), 10 k-points, 368 bands: 555 s on 16 CPU cores (AMD EPYC)
r²SCAN+rVV10, dielectric function at the held density (for the spectrum), in VASP at 600 eV, 50 atoms of S9 (P1), 26 k-points, 368 bands: 1402 s on 16 CPU cores (AMD EPYC)
r²SCAN+rVV10, dipoles at single k-points at the held density (for the spectrum), in VASP at 600 eV, 50 atoms of S9 (P1), 4 k-points, 224 bands: 344 s on 16 CPU cores (AMD EPYC)
Rough PBE steps, only to start the orbitals (for HSE06's gap), in VASP at 500 eV, 50 atoms of S9 (P1), 4 k-points, 213 bands: 114 s on 16 CPU cores (AMD EPYC)
r²SCAN, self-consistent (for HSE06's gap), in VASP at 500 eV, 50 atoms of S9 (P1), 4 k-points, 213 bands: 128 s on 16 CPU cores (AMD EPYC)
r²SCAN, continued with the band edges' points (for HSE06's gap), in VASP at 500 eV, 50 atoms of S9 (P1), 5 k-points, 216 bands: 186 s on 16 CPU cores (AMD EPYC)
HSE06, self-consistent from converged r²SCAN orbitals (for HSE06's gap), in VASP at 500 eV, 50 atoms of S9 (P1), 5 k-points, 208 bands: 2315 s on 16 CPU cores (AMD EPYC)
Rough PBE steps, only to start the orbitals (for the error bar of HSE06's gap), in VASP at 500 eV, 50 atoms of S9 (P1), 2 k-points, 214 bands: 42 s on 16 CPU cores (AMD EPYC)
r²SCAN, self-consistent (for the error bar of HSE06's gap), in VASP at 500 eV, 50 atoms of S9 (P1), 2 k-points, 214 bands: 55 s on 16 CPU cores (AMD EPYC)
r²SCAN, continued with the band edges' points (for the error bar of HSE06's gap), in VASP at 500 eV, 50 atoms of S9 (P1), 3 k-points, 216 bands: 85 s on 16 CPU cores (AMD EPYC)
HSE06, self-consistent from converged r²SCAN orbitals (for the error bar of HSE06's gap), in VASP at 500 eV, 50 atoms of S9 (P1), 3 k-points, 208 bands: 412 s on 16 CPU cores (AMD EPYC)

Further known sources of error: the limited number of empty bands.
